# More states and competing phases in DFT: K6Rb6Tl6Hg7Au7F32

DFT here is VASP in r²SCAN+rVV10.

Rb3TlF6, as DFT relaxed it:
P21/c; a 11.195, b 6.644, c 10.712, α 90.0, β 107.6, γ 90.0
Rb 4e 0.304 0.449 0.259
Rb 4e 0.327 0.945 0.114
Rb 4e 0.100 0.983 0.366
Tl 2a 0.000 0.500 0.500
Tl 2d 0.500 0.500 0.000
F 4e 0.122 0.198 0.142
F 4e 0.345 0.308 0.004
F 4e 0.882 0.996 0.125
F 4e 0.502 0.645 0.185
F 4e 0.352 0.796 0.397
F 4e 0.106 0.764 0.603
Rb has 8 or 10 F at 2.64–3.41 Å; Tl has 6 F at 2.14–2.22 Å.

The relaxation of Rb3TlF6 on the coarser k-mesh, printed by the script:
step   energy/eV  volume/Å³  force/(eV/Å)  pressure/GPa  cycles
   1  -575.59528     777.31         0.044        -0.618      13
   2  -575.63445    761.858        0.0397        -0.001      24
   3  -575.64373    759.484        0.0342        -0.064      21

VASP's OSZICAR for Rb3TlF6, on the final 4×3×2 k-mesh:
       N       E                     dE             d eps       ncg     rms          rms(c)
DAV:   1     0.639253818573E+04    0.63925E+04   -0.16088E+05  5328   0.192E+03
DAV:   2     0.885653738607E+03   -0.55069E+04   -0.50660E+04  6526   0.983E+02
DAV:   3    -0.572498908775E+03   -0.14582E+04   -0.13861E+04  8158   0.479E+02
DAV:   4    -0.716575844565E+03   -0.14408E+03   -0.14231E+03  9392   0.181E+02
DAV:   5    -0.726346941427E+03   -0.97711E+01   -0.97399E+01  9288   0.457E+01
DAV:   6    -0.728746120283E+03   -0.23992E+01   -0.23982E+01  9920   0.161E+01    0.124E+02
DAV:   7    -0.596300086025E+03    0.13245E+03   -0.26352E+01  8032   0.464E+01    0.859E+01
DAV:   8    -0.582732476781E+03    0.13568E+02   -0.12477E+01  9824   0.304E+01    0.589E+01
DAV:   9    -0.574878580188E+03    0.78539E+01   -0.35163E+01  9976   0.407E+01    0.310E+01
DAV:  10    -0.575884787606E+03   -0.10062E+01   -0.62514E+00  9128   0.921E+00    0.138E+01
DAV:  11    -0.575574719470E+03    0.31007E+00   -0.47070E+00  9568   0.133E+01    0.105E+01
DAV:  12    -0.575525245028E+03    0.49474E-01   -0.28041E-01  8784   0.223E+00    0.154E+01
DAV:  13    -0.575540324614E+03   -0.15080E-01   -0.65470E-02 10056   0.969E-01    0.154E+01
DAV:  14    -0.575819329396E+03   -0.27900E+00   -0.12223E+00  7456   0.897E+00    0.587E+01
DAV:  15    -0.575807805934E+03    0.11523E-01   -0.13605E+00  9032   0.481E+00    0.124E+02
DAV:  16    -0.575730200471E+03    0.77605E-01   -0.17464E-01  8600   0.182E+00    0.882E+01
DAV:  17    -0.575661737969E+03    0.68463E-01   -0.14604E+00  9272   0.582E+00    0.378E+01
DAV:  18    -0.575659479367E+03    0.22586E-02   -0.23643E-01  8224   0.148E+00    0.257E+01
DAV:  19    -0.575626868470E+03    0.32611E-01   -0.10850E-01  9336   0.145E+00    0.103E+01
DAV:  20    -0.575696045382E+03   -0.69177E-01   -0.26335E-01  9520   0.119E+00    0.639E+01
DAV:  21    -0.575656215103E+03    0.39830E-01   -0.72808E-02  8856   0.964E-01    0.465E+01
DAV:  22    -0.575637176261E+03    0.19039E-01   -0.13122E-01  9624   0.938E-01    0.169E+01
DAV:  23    -0.575641402883E+03   -0.42266E-02   -0.19585E-02  9624   0.780E-01    0.151E+01
DAV:  24    -0.575653011962E+03   -0.11609E-01   -0.13644E-01  9928   0.112E+00    0.153E+01
DAV:  25    -0.575647209327E+03    0.58026E-02   -0.15853E-02  8824   0.543E-01    0.803E+00
DAV:  26    -0.575644751867E+03    0.24575E-02   -0.11607E-02  9376   0.320E-01    0.104E+00
DAV:  27    -0.575646481602E+03   -0.17297E-02   -0.41258E-03  8208   0.295E-01    0.552E+00
DAV:  28    -0.575646502996E+03   -0.21394E-04   -0.13116E-03  8704   0.165E-01    0.561E+00
DAV:  29    -0.575646033390E+03    0.46961E-03   -0.18756E-03  8600   0.218E-01    0.383E+00
DAV:  30    -0.575646038010E+03   -0.46200E-05   -0.45127E-04  8192   0.128E-01    0.322E+00
DAV:  31    -0.575646121053E+03   -0.83043E-04   -0.13759E-03  8816   0.211E-01    0.239E+00
DAV:  32    -0.575646189542E+03   -0.68489E-04   -0.14290E-04  7232   0.720E-02    0.247E+00
DAV:  33    -0.575646150414E+03    0.39128E-04   -0.23533E-04  7376   0.974E-02    0.208E+00
DAV:  34    -0.575646193610E+03   -0.43196E-04   -0.19762E-04  8224   0.107E-01    0.202E+00
DAV:  35    -0.575646095525E+03    0.98085E-04   -0.41104E-04  8424   0.894E-02    0.426E-01
DAV:  36    -0.575646110596E+03   -0.15071E-04   -0.15257E-04  4200   0.366E-02    0.247E-01
DAV:  37    -0.575646107801E+03    0.27947E-05   -0.32419E-05  3560   0.345E-02
   1 F= -.57564611E+03 E0= -.57564611E+03  d E =-.288285E-27

Rb2TlF5, as DFT relaxed it:
Pnma; a 10.978, b 7.430, c 6.741, α 90.0, β 90.0, γ 90.0
Rb 8d 0.169 0.505 0.447
Tl 4c 0.498 0.250 0.441
F 4c 0.485 0.250 0.119
F 8d 0.433 0.959 0.343
F 4c 0.188 0.250 0.146
F 4c 0.333 0.250 0.610
Rb has 9 F at 2.74–3.25 Å; Tl has 7 F at 2.14–2.37 Å.

The relaxation of Rb2TlF5 on the coarser k-mesh, printed by the script:
step   energy/eV  volume/Å³  force/(eV/Å)  pressure/GPa  cycles
   1  -477.00023    559.459        0.0551        -0.691      12
   2  -477.02095    548.341         0.049         0.137      17
   3   -477.0275    549.807        0.0112        -0.007      17

VASP's OSZICAR for Rb2TlF5, on the final 4×3×2 k-mesh:
       N       E                     dE             d eps       ncg     rms          rms(c)
DAV:   1    -0.477021544645E+03   -0.47702E+03   -0.53925E+00  5784   0.165E+01    0.114E+01
DAV:   2    -0.477030926564E+03   -0.93819E-02   -0.51571E-01  8120   0.451E+00    0.119E+01
DAV:   3    -0.477075552346E+03   -0.44626E-01   -0.13495E-01  7744   0.240E+00    0.237E+01
DAV:   4    -0.477033603392E+03    0.41949E-01   -0.21710E-01  7336   0.337E+00    0.223E+00
DAV:   5    -0.477035743333E+03   -0.21399E-02   -0.20504E-02  7336   0.840E-01    0.219E+00
DAV:   6    -0.477036525545E+03   -0.78221E-03   -0.62401E-03  8200   0.478E-01    0.964E-01
DAV:   7    -0.477036281130E+03    0.24442E-03   -0.17783E-03  8216   0.304E-01    0.177E-01
DAV:   8    -0.477036285587E+03   -0.44575E-05   -0.40274E-04  7400   0.967E-02    0.236E-01
DAV:   9    -0.477036296006E+03   -0.10419E-04   -0.90530E-05  5584   0.565E-02    0.111E-01
DAV:  10    -0.477036287083E+03    0.89232E-05   -0.18731E-05  3664   0.327E-02
   1 F= -.47703629E+03 E0= -.47703629E+03  d E =-.113155E-35

RbTlF3, as DFT relaxed it:
P21/c; a 6.472, b 6.741, c 11.198, α 90.0, β 125.0, γ 90.0
Rb 4e 0.268 0.948 0.251
Tl 2b 0.500 0.000 0.000
Tl 2c 0.000 0.500 0.000
F 4e 0.762 0.736 0.437
F 4e 0.316 0.819 0.546
F 4e 0.120 0.547 0.223
Rb has 7 F at 2.77–3.25 Å; Tl has 6 F at 2.17–2.70 Å.

The relaxation of RbTlF3 on the coarser k-mesh, printed by the script:
step   energy/eV  volume/Å³  force/(eV/Å)  pressure/GPa  cycles
   1  -356.43783    409.166        0.0558        -0.674      13
   2  -356.45887    401.036        0.0591         0.071      15
   3  -356.46561    400.522        0.0135        -0.041      27
   4  -356.46676    400.295        0.0095        -0.011      17

VASP's OSZICAR for RbTlF3, on the final 4×4×3 k-mesh:
       N       E                     dE             d eps       ncg     rms          rms(c)
DAV:   1    -0.356485522751E+03   -0.35649E+03   -0.44373E+00  7060   0.203E+01    0.238E+01
DAV:   2    -0.356470300028E+03    0.15223E-01   -0.44084E-01  9264   0.566E+00    0.211E+01
DAV:   3    -0.356791551815E+03   -0.32125E+00   -0.28707E+00  8552   0.620E+00    0.591E+02
DAV:   4    -0.356059409490E+03    0.73214E+00   -0.10919E+01  7800   0.107E+01    0.602E+01
DAV:   5    -0.356431782559E+03   -0.37237E+00   -0.38987E+00  9248   0.343E+00    0.777E+00
DAV:   6    -0.356476260773E+03   -0.44478E-01   -0.45533E-01  8336   0.167E+00    0.230E+01
DAV:   7    -0.356478260599E+03   -0.19998E-02   -0.56052E-02  9104   0.509E-01    0.233E+01
DAV:   8    -0.356473267960E+03    0.49926E-02   -0.54879E-03  7888   0.248E-01    0.207E+01
DAV:   9    -0.356468560068E+03    0.47079E-02   -0.25236E-03  8656   0.162E-01    0.162E+01
DAV:  10    -0.356468709100E+03   -0.14903E-03   -0.69122E-04  6680   0.724E-02    0.154E+01
DAV:  11    -0.356467764638E+03    0.94446E-03   -0.14314E-03  7632   0.642E-02    0.117E+01
DAV:  12    -0.356466939780E+03    0.82486E-03   -0.11397E-03  7080   0.649E-02    0.841E+00
DAV:  13    -0.356466423691E+03    0.51609E-03   -0.97524E-04  7840   0.547E-02    0.534E+00
DAV:  14    -0.356466178554E+03    0.24514E-03   -0.51702E-04  6576   0.429E-02    0.304E+00
DAV:  15    -0.356466088217E+03    0.90338E-04   -0.31961E-04  6192   0.414E-02    0.139E+00
DAV:  16    -0.356466071993E+03    0.16224E-04   -0.14663E-04  5120   0.340E-02    0.580E-01
DAV:  17    -0.356466069670E+03    0.23229E-05   -0.67203E-05  4576   0.297E-02    0.127E-01
DAV:  18    -0.356466069144E+03    0.52638E-06   -0.23128E-05  3744   0.242E-02
   1 F= -.35646607E+03 E0= -.35646607E+03  d E =-.121642-102

KTlF3, as DFT relaxed it:
C2/c; a 11.520, b 6.440, c 10.846, α 90.0, β 109.8, γ 90.0
K 8f 0.858 0.818 0.374
Tl 4c 0.750 0.750 0.000
Tl 4e 0.000 0.723 0.750
F 8f 0.698 0.540 0.393
F 8f 0.839 0.574 0.179
F 8f 0.920 0.222 0.455
K has 7 F at 2.59–3.10 Å; Tl has 6 F at 2.17–2.74 Å.

The relaxation of KTlF3 on the coarser k-mesh, printed by the script:
step   energy/eV  volume/Å³  force/(eV/Å)  pressure/GPa  cycles
   1  -325.45451    389.378        0.0494        -0.974       9
   2  -325.48731    381.641        0.0497        -0.285      13
   3  -325.49603    378.039        0.0126         0.058      13
   4  -325.49622    378.526        0.0042        -0.004      13

VASP's OSZICAR for KTlF3, on the final 4×4×3 k-mesh:
       N       E                     dE             d eps       ncg     rms          rms(c)
DAV:   1    -0.325494313419E+03   -0.32549E+03   -0.35446E+00  5328   0.179E+01    0.148E+00
DAV:   2    -0.325495872256E+03   -0.15588E-02   -0.28167E-01  6816   0.423E+00    0.118E+00
DAV:   3    -0.325495529334E+03    0.34292E-03   -0.12490E-02  6152   0.939E-01    0.754E-01
DAV:   4    -0.325495805723E+03   -0.27639E-03   -0.81280E-03  6560   0.679E-01    0.208E-01
DAV:   5    -0.325495850001E+03   -0.44278E-04   -0.70021E-04  5928   0.317E-01    0.155E-01
DAV:   6    -0.325495885379E+03   -0.35378E-04   -0.25480E-04  6856   0.122E-01    0.510E-02
DAV:   7    -0.325495887670E+03   -0.22912E-05   -0.69786E-05  5656   0.100E-01    0.109E-02
DAV:   8    -0.325495885568E+03    0.21024E-05   -0.71443E-06  2992   0.415E-02
   1 F= -.32549589E+03 E0= -.32549589E+03  d E =-.136299E-37

RbTl3F6, as DFT relaxed it:
P21/c; a 6.186, b 6.992, c 10.973, α 90.0, β 123.2, γ 90.0
Rb 2a 0.000 0.500 0.500
Tl 4e 0.778 0.048 0.263
Tl 2d 0.500 0.500 0.000
F 4e 0.750 0.749 0.083
F 4e 0.172 0.849 0.479
F 4e 0.390 0.577 0.781
Rb has 6 F at 2.72–2.80 Å; Tl has 6 F at 2.17–2.82 Å.

The relaxation of RbTl3F6 on the coarser k-mesh, printed by the script:
step   energy/eV  volume/Å³  force/(eV/Å)  pressure/GPa  cycles
   1  -425.22694    409.137        0.0412        -0.759      28
   2  -425.25266    401.006        0.0398        -0.151      16
   3  -425.26711    397.216        0.0108         0.034      14

VASP's OSZICAR for RbTl3F6, on the final 4×4×3 k-mesh:
       N       E                     dE             d eps       ncg     rms          rms(c)
DAV:   1    -0.425308186508E+03   -0.42531E+03   -0.42733E+00  8168   0.201E+01    0.236E+01
DAV:   2    -0.425273777990E+03    0.34409E-01   -0.38095E-01  9512   0.529E+00    0.179E+01
DAV:   3    -0.425309503146E+03   -0.35725E-01   -0.48417E-01  8504   0.558E+00    0.421E+01
DAV:   4    -0.425261911365E+03    0.47592E-01   -0.33419E-01  8472   0.412E+00    0.202E+00
DAV:   5    -0.425267200736E+03   -0.52894E-02   -0.45689E-02 10192   0.802E-01    0.452E+00
DAV:   6    -0.425267466744E+03   -0.26601E-03   -0.41943E-03  8856   0.303E-01    0.284E+00
DAV:   7    -0.425267376647E+03    0.90098E-04   -0.56739E-04  9880   0.982E-02    0.144E+00
DAV:   8    -0.425267348248E+03    0.28399E-04   -0.11926E-04  5904   0.459E-02    0.518E-01
DAV:   9    -0.425267354504E+03   -0.62555E-05   -0.75504E-05  5616   0.324E-02    0.114E-01
DAV:  10    -0.425267358757E+03   -0.42539E-05   -0.97117E-06  3936   0.201E-02
   1 F= -.42526736E+03 E0= -.42526736E+03  d E =-.776365E-41

Tl3F5, as DFT relaxed it:
Pnma; a 11.037, b 7.379, c 6.713, α 90.0, β 90.0, γ 90.0
Tl 4c 0.502 0.250 0.559
Tl 8d 0.670 0.498 0.038
F 4c 0.664 0.250 0.381
F 4c 0.813 0.250 0.853
F 4c 0.017 0.250 0.616
F 8d 0.930 0.038 0.154
Tl has 7 or 8 F at 2.14–2.98 Å.

The relaxation of Tl3F5 on the coarser k-mesh, printed by the script:
step   energy/eV  volume/Å³  force/(eV/Å)  pressure/GPa  cycles
   1   -752.2105    557.238        0.0653        -0.756       9
   2   -752.2361    546.163        0.0708         0.188      11
   3  -752.24874    546.717        0.0161         0.078      11

VASP's OSZICAR for Tl3F5, on the final 4×3×2 k-mesh:
       N       E                     dE             d eps       ncg     rms          rms(c)
DAV:   1    -0.752336751829E+03   -0.75234E+03   -0.48375E+00  6522   0.167E+01    0.183E+00
DAV:   2    -0.752292440715E+03    0.44311E-01   -0.53968E-01  7832   0.524E+00    0.963E-01
DAV:   3    -0.752291459781E+03    0.98093E-03   -0.62584E-02  7720   0.171E+00    0.535E-01
DAV:   4    -0.752292865360E+03   -0.14056E-02   -0.14182E-02  7216   0.110E+00    0.208E-01
DAV:   5    -0.752292087634E+03    0.77773E-03   -0.27529E-03  8672   0.434E-01    0.614E-02
DAV:   6    -0.752292114508E+03   -0.26874E-04   -0.79514E-04  8160   0.153E-01    0.273E-02
DAV:   7    -0.752292116530E+03   -0.20216E-05   -0.42997E-05  4624   0.647E-02
   1 F= -.75229212E+03 E0= -.75229212E+03  d E =-.257257E-18

K2HgF4, as DFT relaxed it:
Pbam; a 6.418, b 10.106, c 3.733, α 90.0, β 90.0, γ 90.0
K 4h 0.425 0.818 0.500
Hg 2a 0.000 0.000 0.000
F 4h 0.778 0.948 0.500
F 4g 0.141 0.803 0.000
K has 7 F at 2.62–2.84 Å; Hg has 6 F at 2.19–2.41 Å.

The relaxation of K2HgF4 on the coarser k-mesh, printed by the script:
step   energy/eV  volume/Å³  force/(eV/Å)  pressure/GPa  cycles
   1  -186.57894    248.637        0.0686        -1.177       9
   2  -186.59801    243.695        0.0582        -0.426      14
   3  -186.60415    242.111        0.0059         0.058      12

VASP's OSZICAR for K2HgF4, on the final 6×4×3 k-mesh:
       N       E                     dE             d eps       ncg     rms          rms(c)
DAV:   1    -0.186612347698E+03   -0.18661E+03   -0.24130E+00  5328   0.140E+01    0.156E+00
DAV:   2    -0.186604738706E+03    0.76090E-02   -0.14746E-01  7296   0.357E+00    0.138E+00
DAV:   3    -0.186604330971E+03    0.40773E-03   -0.84607E-03  6968   0.764E-01    0.102E+00
DAV:   4    -0.186604012439E+03    0.31853E-03   -0.61421E-03  5912   0.699E-01    0.184E-01
DAV:   5    -0.186604051225E+03   -0.38786E-04   -0.68842E-04  7608   0.287E-01    0.187E-01
DAV:   6    -0.186604060816E+03   -0.95909E-05   -0.58551E-05  6280   0.660E-02    0.132E-01
DAV:   7    -0.186604072845E+03   -0.12029E-04   -0.32664E-05  5328   0.592E-02    0.260E-02
DAV:   8    -0.186604075238E+03   -0.23927E-05   -0.39006E-06  3496   0.274E-02
   1 F= -.18660408E+03 E0= -.18660408E+03  d E =-.378378-110

KF, as DFT relaxed it:
Fm-3m; a 5.276, b 5.276, c 5.276, α 90.0, β 90.0, γ 90.0
K 4a 0.000 0.000 0.000
F 4b 0.500 0.000 0.000
K has 6 F at 2.64 Å.

The relaxation of KF on the coarser k-mesh, printed by the script:
step  energy/eV  volume/Å³  force/(eV/Å)  pressure/GPa  cycles
   1  -16.89971     37.604             0        -0.816       6
   2  -16.90194     36.857             0        -0.117      10
   3  -16.90198     36.724             0         0.025      11

VASP's OSZICAR for KF, on the final 8×8×8 k-mesh:
       N       E                     dE             d eps       ncg     rms          rms(c)
DAV:   1    -0.169021127586E+02   -0.16902E+02   -0.27722E-01  1888   0.302E+00    0.615E-01
DAV:   2    -0.169016197374E+02    0.49302E-03   -0.69546E-03  2832   0.571E-01    0.346E-01
DAV:   3    -0.169018381862E+02   -0.21845E-03   -0.18264E-04  2000   0.720E-02    0.129E-01
DAV:   4    -0.169019300032E+02   -0.91817E-04   -0.39294E-05  2688   0.338E-02    0.686E-02
DAV:   5    -0.169019486802E+02   -0.18677E-04   -0.14893E-05  2144   0.218E-02    0.126E-02
DAV:   6    -0.169019486148E+02    0.65425E-07   -0.16052E-06  2656   0.810E-03
   1 F= -.16901949E+02 E0= -.16901949E+02  d E =-.115995E-15

Hg2Au3, as DFT relaxed it:
Fdd2; a 9.710, b 13.952, c 5.633, α 90.0, β 90.0, γ 90.0
Hg 16b 0.696 0.947 0.487
Au 8a 0.000 0.500 0.854
Au 16b 0.191 0.857 0.522
Hg has 11 neighbours at 2.86–3.35 Å; Au has 10 or 11 neighbours at 2.85–3.27 Å.

The relaxation of Hg2Au3 on the coarser k-mesh, printed by the script:
step   energy/eV  volume/Å³  force/(eV/Å)  pressure/GPa  cycles
   1  -490.98214    204.009        0.1842        -2.579       9
   2   -491.0082      200.6        0.1844        -1.528      13
   3  -491.04868    197.453        0.0765         -0.35      13
   4  -491.05997    194.966        0.0554         0.406      13
   5  -491.07615    192.687        0.1047         0.998      12
   6  -491.08067    190.487        0.1391         1.569      13
   7  -491.10378    188.564        0.2303         2.213      11
   8  -491.11267    187.851        0.4099         2.376      11
   9  -491.09554    192.485        0.3916        -0.026      13
  10  -491.18949    190.677        0.1282         0.053      14
  11  -491.20743    190.142        0.0596           0.3      13
  12  -491.21231    190.327         0.025         0.169      12
  13  -491.21298    190.555        0.0209         0.074      17
  14  -491.21338    190.782        0.0122         -0.09      13
  15   -491.2134    190.822        0.0095         -0.08      15
  16   -491.2131    190.745        0.0214         0.179      19
  17  -491.21341    190.682        0.0029          0.14      16
  18  -491.21342    190.777        0.0053         0.094      18

VASP's OSZICAR for Hg2Au3, on the final 7×7×5 k-mesh:
       N       E                     dE             d eps       ncg     rms          rms(c)
DAV:   1    -0.491188822431E+03   -0.49119E+03   -0.37421E+00 24984   0.180E+01    0.938E+00
DAV:   2    -0.491123710797E+03    0.65112E-01   -0.35596E-01 31280   0.619E+00    0.664E+00
DAV:   3    -0.491125473311E+03   -0.17625E-02   -0.99137E-02 31280   0.234E+00    0.827E-01
DAV:   4    -0.491120953354E+03    0.45200E-02   -0.16556E-02 28176   0.158E+00    0.241E-01
DAV:   5    -0.491121157144E+03   -0.20379E-03   -0.17159E-03 31296   0.343E-01    0.837E-02
DAV:   6    -0.491121189080E+03   -0.31936E-04   -0.64816E-05 28280   0.903E-02    0.343E-02
DAV:   7    -0.491121203185E+03   -0.14105E-04   -0.40602E-06 11712   0.299E-02    0.931E-03
DAV:   8    -0.491121208339E+03   -0.51543E-05   -0.30209E-06 11088   0.205E-02    0.722E-03
DAV:   9    -0.491121208773E+03   -0.43360E-06   -0.15298E-06 10792   0.198E-02
   1 F= -.49112121E+03 E0= -.49111528E+03  d E =-.118656E-01

Hg2Au, as DFT relaxed it:
I4/mcm; a 6.902, b 6.902, c 5.491, α 90.0, β 90.0, γ 90.0
Hg 8h 0.848 0.348 0.500
Au 4a 0.000 0.000 0.750
Hg has 11 neighbours at 2.96–3.46 Å; Au has 10 neighbours at 2.75–2.96 Å.

The relaxation of Hg2Au on the coarser k-mesh, printed by the script:
step   energy/eV  volume/Å³  force/(eV/Å)  pressure/GPa  cycles
   1  -293.63811    134.932        0.0119        -2.123      11
   2   -293.6615    132.249         0.011        -0.906      11
   3  -293.66669    130.414        0.0395         0.246      11
   4  -293.66874    130.511        0.0134         0.187      11
   5  -293.66886    130.791        0.0008         0.018      10

VASP's OSZICAR for Hg2Au, on the final 8×7×7 k-mesh:
       N       E                     dE             d eps       ncg     rms          rms(c)
DAV:   1    -0.293781657793E+03   -0.29378E+03   -0.23119E+00 26032   0.143E+01    0.276E+00
DAV:   2    -0.293597481490E+03    0.18418E+00   -0.53702E-01 29584   0.125E+01    0.401E+00
DAV:   3    -0.293604937441E+03   -0.74560E-02   -0.91448E-02 28376   0.236E+00    0.308E+00
DAV:   4    -0.293607187271E+03   -0.22498E-02   -0.20722E-02 27696   0.250E+00    0.476E-01
DAV:   5    -0.293603260120E+03    0.39272E-02   -0.88136E-03 27568   0.142E+00    0.203E-01
DAV:   6    -0.293603375217E+03   -0.11510E-03   -0.12705E-03 27664   0.230E-01    0.103E-01
DAV:   7    -0.293603356816E+03    0.18401E-04   -0.16904E-04 26744   0.182E-01    0.251E-02
DAV:   8    -0.293603362815E+03   -0.59987E-05   -0.24248E-05 20144   0.426E-02    0.146E-02
DAV:   9    -0.293603363764E+03   -0.94912E-06   -0.17012E-06 11064   0.258E-02
   1 F= -.29360336E+03 E0= -.29359885E+03  d E =-.903185E-02

Hg5Au6, as DFT relaxed it:
P63/mcm; a 7.065, b 7.065, c 10.178, α 90.0, β 90.0, γ 120.0
Hg 6g 0.588 0.000 0.250
Hg 4d 0.333 0.667 0.000
Au 12k 0.241 0.000 0.111
Hg has 10 or 12 neighbours at 2.83–3.32 Å; Au has 10 neighbours at 2.82–2.96 Å.

The relaxation of Hg5Au6 on the coarser k-mesh, printed by the script:
step    energy/eV  volume/Å³  force/(eV/Å)  pressure/GPa  cycles
   1  -1080.19698    450.865        0.0734        -2.544      10
   2  -1080.30827    438.461        0.0131        -0.206      11
   3  -1080.30699    437.312        0.0106          0.41      14
   4  -1080.30864    438.131        0.0058         0.196      15
   5   -1080.3089    438.376        0.0037         0.211      15
   6  -1080.30847     439.94        0.0047        -0.036      19

VASP's OSZICAR for Hg5Au6, on the final 6×6×4 k-mesh:
       N       E                     dE             d eps       ncg     rms          rms(c)
DAV:   1    -0.108060859545E+04   -0.10806E+04   -0.83397E+00 16404   0.202E+01    0.132E+01
DAV:   2    -0.108045363099E+04    0.15496E+00   -0.75827E-01 18436   0.565E+00    0.920E+00
DAV:   3    -0.108046102526E+04   -0.73943E-02   -0.32989E-01 19148   0.290E+00    0.114E+00
DAV:   4    -0.108044429066E+04    0.16735E-01   -0.75380E-02 16612   0.190E+00    0.524E-01
DAV:   5    -0.108044507689E+04   -0.78623E-03   -0.52506E-03 19820   0.401E-01    0.295E-01
DAV:   6    -0.108044513953E+04   -0.62640E-04   -0.40353E-04 18644   0.126E-01    0.111E-01
DAV:   7    -0.108044519340E+04   -0.53870E-04   -0.24204E-05  8236   0.394E-02    0.249E-02
DAV:   8    -0.108044519673E+04   -0.33289E-05   -0.60615E-06  6588   0.218E-02
   1 F= -.10804452E+04 E0= -.10804333E+04  d E =-.238421E-01
